# Self-consistent phonons for S84: GdTlSnS4

Its self-consistent runs, the preliminary ones and those for corrections included. Energies and band edges depend on the cutoff and k-points, and different programs and functionals share no zero
| Program | Functional | Cutoff (eV) | Cell | Å³/atom | k-points | Energy (eV) | Pressure (GPa) | Largest force (eV/Å) |
| --- | --- | --- | --- | --- | --- | --- | --- | --- |
| Our DFT code | r2scan+rvv10 (spin) | 500 | Tl3Gd3Sn3S12 | 23.100 | 8 | −91394.88428 | 0.065 | 0.0279 |
| Our DFT code | r2scan+rvv10 (spin) | 500 | Tl3Gd3Sn3S12 | 23.125 | 12 | −91394.88897 | −0.001 | 0.0026 |
| Our DFT code | r2scan+rvv10 (spin) | 500 | Tl3Gd3Sn3S12 | 23.125 | 33 | −91394.88919 | −0.001 | 0.0026 |
| Our DFT code | r2scan+rvv10 (spin) | 500 | Tl3Gd3Sn3S12 | 23.125 | 24 | −91394.88905 | −0.001 | 0.0027 |
| Our DFT code | r2scan+rvv10 (spin) | 500 | Tl3Gd3Sn3S12 | 23.125 | 24 | −91394.88867 | −0.002 | 0.0028 |
| Our DFT code | r2scan+rvv10 (spin) | 500 | Tl6Gd6Sn6S24 | 23.441 | 12 | −182787.63563 | 0.322 | 1.9284 |
| Our DFT code | r2scan+rvv10 (spin) | 500 | Tl6Gd6Sn6S24 | 23.441 | 12 | −182788.14136 | −0.233 | 1.2356 |
| Our DFT code | r2scan+rvv10 (spin) | 500 | Tl6Gd6Sn6S24 | 23.441 | 12 | −182787.76398 | −0.290 | 1.7664 |
| Our DFT code | r2scan+rvv10 (spin) | 500 | Tl6Gd6Sn6S24 | 23.441 | 12 | −182788.25693 | −0.315 | 1.3192 |
| Our DFT code | r2scan+rvv10 (spin) | 500 | Tl6Gd6Sn6S24 | 23.441 | 12 | −182787.97603 | −0.308 | 2.0976 |
| Our DFT code | r2scan+rvv10 (spin) | 500 | Tl6Gd6Sn6S24 | 23.441 | 12 | −182787.93949 | −0.396 | 1.5539 |
| Our DFT code | r2scan+rvv10 (spin) | 500 | Tl6Gd6Sn6S24 | 23.441 | 12 | −182787.93034 | 0.130 | 2.2941 |
| Our DFT code | r2scan+rvv10 (spin) | 500 | Tl6Gd6Sn6S24 | 23.441 | 12 | −182787.46708 | −0.180 | 1.7855 |
| Our DFT code | r2scan+rvv10 (spin) | 500 | Tl6Gd6Sn6S24 | 23.441 | 12 | −182788.16486 | −0.297 | 1.5384 |
| Our DFT code | r2scan+rvv10 (spin) | 500 | Tl6Gd6Sn6S24 | 23.441 | 12 | −182788.18297 | −0.338 | 1.7472 |
| Our DFT code | r2scan+rvv10 (spin) | 500 | Tl6Gd6Sn6S24 | 23.441 | 12 | −182788.36144 | −0.210 | 1.2252 |
| Our DFT code | r2scan+rvv10 (spin) | 500 | Tl6Gd6Sn6S24 | 23.441 | 12 | −182788.14541 | −0.122 | 1.8705 |
| Our DFT code | r2scan+rvv10 (spin) | 500 | Tl6Gd6Sn6S24 | 23.441 | 12 | −182787.97932 | −0.736 | 1.3549 |
| Our DFT code | r2scan+rvv10 (spin) | 500 | Tl6Gd6Sn6S24 | 23.441 | 12 | −182787.81672 | 0.068 | 1.8053 |
